# Phonons of Cs2AgBrF2 in DFT: CsRbAgBrF2

Calculated with VASP (r²SCAN+rVV10) and phonopy.

## The displacements

| Run | Atom | Displacement (Å) | Energy above the undisplaced cell (meV) | Restoring force over displacement (eV/Å²) | Electronic steps |
| --- | --- | --- | --- | --- | --- |
| 1 | F 1 | −0.0159 −0.0121 0.0000 | 0.36 | 2.078 | 12 |
| 2 | F 1 | 0.0000 0.0106 −0.0170 | 0.29 | 1.680 | 13 |
| 3 | Br 17 | −0.0092 0.0139 −0.0111 | 0.37 | 2.951 | 12 |
| 4 | Ag 25 | −0.0092 0.0139 −0.0111 | 0.52 | 3.251 | 13 |
| 5 | Cs 33 | −0.0092 0.0139 −0.0111 | 0.37 | 2.783 | 12 |
| 6 | Cs 37 | −0.0092 0.0139 −0.0111 | 0.10 | 1.884 | 12 |
| 7 | F 1 | 0.0159 0.0121 0.0000 | 0.32 | 2.140 | 12 |
| 8 | F 1 | 0.0000 −0.0106 0.0170 | 0.19 | 1.694 | 12 |
| 9 | Br 17 | 0.0092 −0.0139 0.0111 | 0.62 | 2.871 | 12 |
| 10 | Ag 25 | 0.0092 −0.0139 0.0111 | 0.57 | 3.180 | 12 |
| 11 | Cs 33 | 0.0092 −0.0139 0.0111 | 0.56 | 2.775 | 12 |
| 12 | Cs 37 | 0.0092 −0.0139 0.0111 | 0.48 | 1.921 | 12 |

## The run that the report quotes

```
DAV:   6    -0.819524223291E+03   -0.76678E-03   -0.17243E-02   816   0.479E-01    0.114E-01
DAV:   7    -0.819523754184E+03    0.46911E-03   -0.14508E-03   832   0.125E-01    0.514E-02
DAV:   8    -0.819523501289E+03    0.25290E-03   -0.60908E-04   848   0.987E-02    0.518E-02
DAV:   9    -0.819523487539E+03    0.13750E-04   -0.41152E-04   848   0.808E-02    0.444E-02
DAV:  10    -0.819523470878E+03    0.16661E-04   -0.15165E-04   768   0.436E-02    0.256E-02
DAV:  11    -0.819523462054E+03    0.88235E-05   -0.39574E-05   832   0.303E-02    0.622E-03
DAV:  12    -0.819523461918E+03    0.13625E-06   -0.76832E-06   552   0.121E-02
   1 F= -.81952346E+03 E0= -.81952346E+03  d E =-.863916E-19
```

```
  FREE ENERGIE OF THE ION-ELECTRON SYSTEM (eV)
  ---------------------------------------------------
  free  energy   TOTEN  =      -819.52346192 eV

  energy  without entropy=     -819.52346192  energy(sigma->0) =     -819.52346192
 POSITION                                       TOTAL-FORCE (eV/Angst)
 -----------------------------------------------------------------------------------
     -8.83463      1.66120     -1.73707         0.000397      0.002624      0.003182
     -4.41732      1.66120     -1.73707        -0.000869      0.002795      0.003725
     -8.83463     -5.03688     -1.73707        -0.000022      0.001805      0.003724
    -13.25195      1.66120     -1.73707        -0.000006      0.002343      0.004089
     -8.83463      5.03688     -1.73707         0.000576     -0.003719      0.003969
    -13.25195     -1.66120     -1.73707        -0.000687     -0.003572      0.003544
     -8.83463     -1.66120     -1.73707         0.000170     -0.002108      0.003047
     -4.41732     -1.66120     -1.73707         0.000186     -0.003098      0.003912
     -6.62597      5.01024     -8.97773         0.001145      0.004199     -0.006045
     -2.20866      5.01024     -8.97773         0.000194      0.002909     -0.003980
    -15.46060      5.01024     -8.97773        -0.000625      0.003481     -0.004552
    -11.04329      5.01024     -8.97773        -0.004044      0.006878     -0.010860
     -6.62597      1.68784     -8.97773        -0.000090     -0.002258     -0.002651
    -11.04329      8.38592     -8.97773        -0.000641     -0.001227     -0.004364
     -6.62597      8.38592     -8.97773         0.000590     -0.001812     -0.004963
    -11.04329      1.68784     -8.97773        -0.002440     -0.004873     -0.007408
     -8.84379      3.36292     -5.94582         0.062530     -0.011828      0.028463
     -4.41732      3.34904     -5.93472        -0.005102     -0.000183     -0.012095
     -8.83463     10.04712     -5.93472        -0.000850      0.000579     -0.011136
    -13.25195      3.34904     -5.93472        -0.004995     -0.000196     -0.012206
     -6.62597      0.00000     -4.78009        -0.002438      0.002855      0.010344
    -11.04329      6.69808     -4.78009        -0.001533      0.001466      0.013038
     -6.62597      6.69808     -4.78009         0.000635     -0.000647      0.012190
    -11.04329      0.00000     -4.78009         0.001619      0.000866      0.011149
     -6.62597      3.34904     -7.31482        -0.001742     -0.000944      0.001383
     -2.20866      3.34904     -7.31482         0.000746      0.000093     -0.003595
    -15.46060      3.34904     -7.31482         0.000665      0.000076     -0.002632
    -11.04329      3.34904     -7.31482        -0.039152     -0.001353     -0.025461
     -8.83463      0.00000     -3.39999        -0.000346     -0.001570      0.003702
     -4.41732      0.00000     -3.39999         0.001028     -0.000505      0.003047
     -8.83463      6.69808     -3.39999        -0.000337     -0.000025      0.002635
    -13.25195      0.00000     -3.39999        -0.000371     -0.000118      0.003061
     -8.83463      3.34904    -10.08907        -0.000875      0.000548     -0.008352
     -4.41732      3.34904    -10.08907        -0.000196      0.000033     -0.008781
     -8.83463     10.04712    -10.08907         0.000041     -0.000486     -0.008175
    -13.25195      3.34904    -10.08907         0.000823      0.000033     -0.007902
     -6.62597      3.34904     -3.06144        -0.004558      0.000247     -0.024064
     -2.20866      3.34904     -3.06144         0.000498     -0.000239     -0.017697
    -15.46060      3.34904     -3.06144        -0.000026     -0.000236     -0.018155
    -11.04329      3.34904     -3.06144         0.000473      0.000218     -0.019816
     -6.62597      0.00000     -0.62573        -0.000102     -0.000414      0.009877
     -2.20866      0.00000     -0.62573         0.000032      0.000463      0.009119
    -15.46060      0.00000     -0.62573        -0.000057      0.000374      0.009023
    -11.04329      0.00000     -0.62573         0.000087     -0.000515      0.009987
     -8.83463     -0.00000     -7.65337        -0.000681      0.002371      0.018398
    -13.25195      6.69808     -7.65337         0.001307     -0.001025      0.017745
     -8.83463      6.69808     -7.65337        -0.000666      0.005115      0.014799
     -4.41732      6.69808     -7.65337        -0.000293      0.000580      0.017735
 -----------------------------------------------------------------------------------
    total drift:                               -0.000063      0.000230      0.000593
```

## Frequencies at the wave vectors that the supercell holds, in THz

(−0.250, 0.500, 0.500): 0.91 0.91 1.22 1.22 1.32 1.32 1.44 1.44 1.55 1.55 1.72 1.72 1.81 1.81 2.10 2.10 2.40 2.40 2.55 2.55 3.90 3.90 4.10 4.10 4.28 4.28 4.70 4.70 4.92 4.92 5.28 5.28 7.45 7.45 7.92 7.92

(0.500, 0.000, 0.000): 0.99 0.99 1.15 1.15 1.23 1.23 1.43 1.43 1.80 1.80 1.93 1.93 2.04 2.04 2.11 2.11 2.25 2.25 2.68 2.68 3.81 3.81 4.06 4.06 4.36 4.36 4.48 4.48 5.23 5.23 5.55 5.55 6.51 6.51 8.27 8.27

Further known sources of error: the phonons' missing dipole–dipole term.
